# A search for the first reaction for S1: Dy3Au4F13

Its self-consistent runs, the preliminary ones and those for corrections included. Energies and band edges depend on the cutoff and k-points, and different programs and functionals share no zero
| Program | Functional | Cutoff (eV) | Cell | Å³/atom | k-points | Energy (eV) | Pressure (GPa) | Largest force (eV/Å) |
| --- | --- | --- | --- | --- | --- | --- | --- | --- |
| VASP | r2scan+rvv10 (spin, 4f in the core) | 500 | Dy4Au10F42 | 15.832 | 6 | −857.57085 |  | 0.5461 |
| VASP | r2scan+rvv10 (4f in the core) | 600 | Dy4Au10F42 | 14.365 | 3 | −858.34906 | 0.047 | 0.0253 |
| VASP | r2scan+rvv10 (4f in the core) | 600 | Dy4Au10F42 | 14.401 | 4 | −858.35190 | −0.013 | 0.0081 |
| VASP | r2scan+rvv10 (4f in the core) | 600 | Dy4Au10F42 | 14.401 | 14 | −858.35226 | −0.010 | 0.0073 |
| VASP | r2scan+rvv10 (spin) | 500 | Ba4F10 | 16.908 | 8 | −188.24522 |  | 0.0803 |
| VASP | r2scan+rvv10 (spin) | 600 | Ba4F10 | 16.628 | 12 | −188.27630 | −0.019 | 0.0041 |
| VASP | r2scan+rvv10 | 500 | Ba4F10 | 16.628 | 17 | −187.78176 |  | 0.1505 |
| VASP | r2scan+rvv10 (spin) | 500 | Ba4F10 | 16.628 | 17 | −188.26481 |  | 0.0234 |
| VASP | r2scan+rvv10 (spin) | 500 | Ba4F10 | 16.628 | 17 | −187.78175 |  | 0.1499 |
| VASP | r2scan+rvv10 (spin) | 500 | Ba4F10 | 16.628 | 17 | −188.26001 |  | 0.0323 |
| VASP | r2scan+rvv10 (spin) | 500 | Ba4F10 | 16.628 | 17 | −188.25924 |  | 0.0358 |
| VASP | r2scan+rvv10 (spin) | 500 | Ba4F10 | 16.628 | 17 | −188.09515 |  | 0.1668 |
| VASP | r2scan+rvv10 (spin) | 500 | Ba8F20 | 16.628 | 12 | −376.52258 |  | 0.0342 |
| VASP | r2scan+rvv10 (spin) | 600 | Ba4F10 | 16.628 | 42 | −188.26687 | −0.031 | 0.0600 |
| VASP | r2scan+rvv10 (spin) | 500 | Ba1F2 | 19.762 | 10 | −45.63153 |  | 0.0000 |
| VASP | r2scan+rvv10 | 600 | Ba1F2 | 19.520 | 8 | −45.62520 | 0.014 | 0.0000 |
| VASP | r2scan+rvv10 | 600 | Ba1F2 | 19.520 | 20 | −45.62528 | −0.003 | 0.0000 |
| VASP | r2scan+rvv10 (spin) | 500 | Ba4F8 | 17.914 | 10 | −182.44329 |  | 0.0223 |
| VASP | r2scan+rvv10 | 600 | Ba4F8 | 17.558 | 8 | −182.44201 | 0.010 | 0.0231 |
| VASP | r2scan+rvv10 | 600 | Ba4F8 | 17.558 | 28 | −182.44258 | −0.004 | 0.0231 |
| VASP | r2scan+rvv10 (spin) | 500 | Ba2F4 | 17.015 | 10 | −90.81487 |  | 0.0000 |
| VASP | r2scan+rvv10 | 600 | Ba2F4 | 16.470 | 8 | −90.82953 | 0.026 | 0.0000 |
| VASP | r2scan+rvv10 | 600 | Ba2F4 | 16.470 | 24 | −90.82941 | −0.006 | 0.0000 |
| VASP | r2scan+rvv10 (spin) | 500 | Ba2Au4F16 | 16.713 | 6 | −343.55286 |  | 0.1483 |
| VASP | r2scan+rvv10 | 600 | Ba2Au4F16 | 15.686 | 6 | −343.65658 | 0.003 | 0.0116 |
| VASP | r2scan+rvv10 | 600 | Ba2Au4F16 | 15.686 | 14 | −343.65635 | −0.094 | 0.0126 |
| VASP | r2scan+rvv10 (spin, 4f in the core) | 500 | Ba8Dy6F34 | 14.968 | 6 | −717.73634 |  | 0.1804 |
| VASP | r2scan+rvv10 (4f in the core) | 600 | Ba8Dy6F34 | 14.688 | 6 | −717.73308 | 0.016 | 0.0168 |
| VASP | r2scan+rvv10 (4f in the core) | 600 | Ba8Dy6F34 | 14.688 | 19 | −717.73345 | −0.002 | 0.0168 |
